# Electron–phonon coupling and superconductivity: Os5Pd3, polymorph S4

The DFT runs are in VASP (r²SCAN+rVV10).

Os5Pd3 is treated as an alloy, with no charges.

Electron–phonon coupling of polymorph S4, by frozen phonons in a supercell of 64 atoms (r²SCAN+rVV10, on the modes of the learned potential PET-MAD, with each group's stiffness from DFT; 3 patterns of signs; Gaussians of 0.15 eV in the average over the Fermi surface)
Structure: S4 (P3m1), 16 atoms
| Quantity | Value | Error bar |
| --- | --- | --- |
| Coupling λ | 0.49 | ±0.08 |
| Logarithmic mean phonon (K) | 189 | not estimated |
| Sommerfeld coefficient, with the factor 1 + λ (mJ/(K² mol of atoms)) | 4.11 | ±0.33 |

Superconducting temperature by Allen and Dynes's formula (K)
| Coulomb repulsion μ*, a setting | At λ = 0.49 | At λ = 0.41 | At λ = 0.57 |
| --- | --- | --- | --- |
| 0 | 6.9 | 4.6 | 9.4 |
| 0.1 | 2.2 | 0.95 | 3.8 |
| 0.13 | 1.3 | 0.44 | 2.5 |
| 0.16 | 0.66 | 0.15 | 1.6 |

By group of phonons
| Frequency (THz) | Modes | Part of λ | DFT's stiffness over PET-MAD's |
| --- | --- | --- | --- |
| 1.1 | 9 | 0.025 ± 0.004 | 1.28 |
| 2.6 | 17 | 0.059 ± 0.004 | 1.44 |
| 3.6 | 48 | 0.174 ± 0.004 | 1.14 |
| 4.8 | 62 | 0.135 ± 0.003 | 1.10 |
| 6.2 | 53 | 0.098 ± 0.002 | 1.02 |

Against the smearing. λ and the Sommerfeld coefficient take the density of states at 0.05 eV, 1.168 per eV and atom, the narrowest width that agrees within a tenth with the 1.114 of the carriers' calculation, which interpolates the bands and smears them as at 300 K. Their difference is taken as its error, which that choice keeps under a tenth.
| Gaussians' width (eV) | States per eV and atom at the Fermi level | λ in 64 atoms, at a fixed density of states |
| --- | --- | --- |
| 0.05 | 1.1684 | 0.566 |
| 0.1 | 1.0552 | 0.511 |
| 0.15 | 0.9916 | 0.491 |
| 0.2 | 0.9512 | 0.497 |
| 0.3 | 0.9058 | 0.530 |

Sources of the error bar on λ
| Sampling | Difference from the smaller cell, its sampling included | Gaussians' width in the average | In the density of states | In quadrature |
| --- | --- | --- | --- | --- |
| 0.008 | not tested | 0.075 | 0.023 | 0.079 |

Limits
The main supercell holds 4 of the phonons' wave vectors.
A supercell of 144 atoms wasn't run, so λ's change with the cell's size is untested.
The Coulomb repulsion μ* wasn't calculated, so the temperature is given for several settings, and always with the same mean phonon.
Every mode takes its group's mean correction to the stiffness, though the coupling itself softens the modes that couple most. Using the mean therefore tends to underestimate λ, which no bar covers.
The theory is isotropic and harmonic. Spin polarisation, spin fluctuations and spin–orbit coupling are left out, and no bar covers those or the functional's error.

Wall time and hardware
Phonons by finite displacements in PET-MAD, supercells of 144 and 64 atoms: 115 s of wall time on 16 virtual x86-64 CPUs (AMD EPYC), loading included
VASP, r²SCAN+rVV10, 16 atoms on 441 wave vectors: 1855 s of wall time on 60 virtual x86-64 CPUs
VASP, r²SCAN+rVV10, displaced supercell of 64 atoms on 13 wave vectors: a median of 2426 s of wall time each over 30 runs, on 60 virtual x86-64 CPUs
